# Ordering by a cluster expansion and Monte Carlo: MgAlAt5

DFT here is VASP in r²SCAN+rVV10.

## The cells

The lattice of MgAlAt5 (F1), in its primitive cell (Å, degrees and fractional coordinates), with the shared sites' fillings Mg 0.5, Al 0.5
Pc; a 11.376, b 7.738, c 14.905, α 90.0, β 111.7, γ 90.0
Mg/Al 0.846 0.908 0.481
Mg/Al 0.846 0.092 0.981
Mg/Al 0.187 0.746 0.540
Mg/Al 0.187 0.254 0.040
Mg/Al 0.643 0.896 0.680
Mg/Al 0.643 0.104 0.180
Mg/Al 0.318 0.428 0.300
Mg/Al 0.318 0.572 0.800
At 0.945 0.586 0.537
At 0.945 0.414 0.037
At 0.036 0.071 0.441
At 0.036 0.929 0.941
At 0.414 0.936 0.526
At 0.414 0.064 0.026
At 0.613 0.893 0.327
At 0.613 0.107 0.827
At 0.744 0.590 0.739
At 0.744 0.410 0.239
At 0.817 0.902 0.130
At 0.817 0.098 0.630
At 0.126 0.602 0.336
At 0.537 0.574 0.943
At 0.327 0.432 0.631
At 0.327 0.568 0.131
At 0.537 0.426 0.443
At 0.126 0.398 0.836
At 0.231 0.902 0.732
At 0.231 0.098 0.232

The last line of VASP's OSZICAR on the fine mesh, in eV for the primitive cell
F1-1, 28 atoms: 1 F= -.12461476E+04 E0= -.12461476E+04  d E =-.100560E-34
F1-3, 28 atoms: 1 F= -.12457907E+04 E0= -.12457907E+04  d E =-.328603E-23
O3, 28 atoms: 1 F= -.12457680E+04 E0= -.12457680E+04  d E =-.462293E-13
O4, 28 atoms: 1 F= -.12456932E+04 E0= -.12456932E+04  d E =-.137203E-26
O5, 28 atoms: 1 F= -.12454319E+04 E0= -.12454319E+04  d E =-.362448E-17
O6, 28 atoms: 1 F= -.12454264E+04 E0= -.12454264E+04  d E =-.663943E-20
O7, 28 atoms: 1 F= -.12452785E+04 E0= -.12452785E+04  d E =-.311274E-12
O8, 28 atoms: 1 F= -.12452641E+04 E0= -.12452641E+04  d E =-.487900E-33
O9, 28 atoms: 1 F= -.12452147E+04 E0= -.12452147E+04  d E =-.390173E-27
O10, 28 atoms: 1 F= -.12451922E+04 E0= -.12451922E+04  d E =-.121314E-22
O11, 28 atoms: 1 F= -.12451145E+04 E0= -.12451145E+04  d E =-.390840E-23
O12, 28 atoms: 1 F= -.12451089E+04 E0= -.12451089E+04  d E =-.410779E-11
O13, 28 atoms: 1 F= -.12451024E+04 E0= -.12451024E+04  d E =-.196737E-21
O14, 28 atoms: 1 F= -.12448624E+04 E0= -.12448624E+04  d E =-.150091E-27
O15, 28 atoms: 1 F= -.12447661E+04 E0= -.12447661E+04  d E =-.709867E-22
F1-SQS, 28 atoms: 1 F= -.12447489E+04 E0= -.12447489E+04  d E =-.344292E-18
O17, 28 atoms: 1 F= -.12446226E+04 E0= -.12446226E+04  d E =-.629408E-27
O18, 28 atoms: 1 F= -.12444967E+04 E0= -.12444967E+04  d E =-.125669E-27
O19, 28 atoms: 1 F= -.12443380E+04 E0= -.12443380E+04  d E =-.154425E-17

Orderings in DFT, in meV per atom from the lowest. Those without an earlier name are named O with their rank
| Ordering | Atoms | Space group | Volume (Å³/atom) | Gap in r²SCAN+rVV10 (eV) | DFT | Predicted with it left out |
| --- | --- | --- | --- | --- | --- | --- |
| F1-1 | 28 | P1 | 42.53 | 2.501 | 0.00 | 1.44 |
| F1-3 | 28 | P1 | 42.82 | 2.149 | 12.75 | 11.87 |
| O3 | 28 | P1 | 42.53 | 2.300 | 13.56 | 13.85 |
| O4 | 28 | P1 | 42.52 | 1.960 | 16.23 | 15.90 |
| O5 | 28 | P1 | 42.43 | 1.954 | 25.56 | 25.20 |
| O6 | 28 | P1 | 42.63 | 1.959 | 25.76 | 25.44 |
| O7 | 28 | P1 | 42.57 | 1.584 | 31.04 | 30.55 |
| O8 | 28 | P1 | 42.34 | 1.858 | 31.55 | 31.83 |
| O9 | 28 | P1 | 42.60 | 1.796 | 33.32 | 34.02 |
| O10 | 28 | P1 | 42.35 | 1.606 | 34.12 | 32.77 |
| O11 | 28 | P1 | 42.55 | 1.280 | 36.90 | 36.01 |
| O12 | 28 | P1 | 42.47 | 1.601 | 37.10 | 37.43 |
| O13 | 28 | P1 | 42.47 | 1.583 | 37.33 | 38.86 |
| O14 | 28 | P1 | 42.67 | 1.345 | 45.90 | 47.14 |
| O15 | 28 | P1 | 42.08 | 1.676 | 49.34 | 49.23 |
| F1-SQS | 28 | P1 | 42.49 | 1.377 | 49.96 | 50.40 |
| O17 | 28 | P1 | 41.87 | 1.292 | 54.47 | 53.32 |
| O18 | 28 | P1 | 42.12 | 1.520 | 58.96 | 61.47 |
| O19 | 28 | P1 | 42.45 | 1.321 | 64.63 | 64.05 |

## The lowest new orderings as DFT relaxed them

O3: a 7.658, b 11.302, c 14.833, α 111.9, β 90.0, γ 90.0
Al 0.083 0.150 0.520
Al 0.916 0.151 0.021
Mg 0.253 0.804 0.461
Mg 0.747 0.804 0.961
Mg 0.121 0.354 0.322
Mg 0.878 0.354 0.823
Al 0.572 0.685 0.701
Al 0.427 0.684 0.201
At 0.403 0.064 0.469
At 0.596 0.063 0.969
At 0.926 0.970 0.565
At 0.074 0.971 0.065
At 0.058 0.589 0.475
At 0.943 0.590 0.975
At 0.094 0.377 0.667
At 0.905 0.378 0.167
At 0.442 0.260 0.264
At 0.558 0.259 0.765
At 0.100 0.175 0.875
At 0.898 0.176 0.375
At 0.413 0.876 0.666
At 0.431 0.471 0.054
At 0.579 0.674 0.361
At 0.422 0.674 0.861
At 0.569 0.472 0.554
At 0.582 0.876 0.165
At 0.101 0.765 0.262
At 0.898 0.767 0.763
Energy 13.56 meV per atom.

O4: a 7.690, b 11.278, c 14.807, α 112.0, β 89.1, γ 91.0
Mg 0.083 0.143 0.514
Al 0.907 0.158 0.024
Mg 0.245 0.814 0.464
Mg 0.741 0.809 0.961
Mg 0.113 0.347 0.323
Al 0.904 0.360 0.819
Al 0.568 0.687 0.704
Al 0.425 0.683 0.202
At 0.423 0.056 0.472
At 0.592 0.067 0.968
At 0.926 0.954 0.566
At 0.072 0.974 0.058
At 0.063 0.586 0.473
At 0.930 0.577 0.974
At 0.112 0.387 0.681
At 0.906 0.384 0.167
At 0.429 0.253 0.259
At 0.600 0.268 0.762
At 0.087 0.181 0.869
At 0.882 0.178 0.371
At 0.411 0.877 0.672
At 0.423 0.467 0.054
At 0.569 0.668 0.360
At 0.420 0.675 0.867
At 0.565 0.471 0.557
At 0.596 0.871 0.164
At 0.103 0.771 0.258
At 0.895 0.765 0.765
Energy 16.23 meV per atom.

O5: a 7.686, b 11.259, c 14.796, α 111.9, β 89.0, γ 90.9
Mg 0.091 0.151 0.520
Al 0.908 0.151 0.022
Mg 0.261 0.829 0.470
Mg 0.741 0.796 0.951
Al 0.095 0.350 0.323
Al 0.907 0.360 0.820
Mg 0.567 0.684 0.700
Al 0.430 0.685 0.203
At 0.426 0.064 0.461
At 0.590 0.071 0.972
At 0.921 0.952 0.554
At 0.072 0.972 0.061
At 0.054 0.574 0.466
At 0.935 0.574 0.977
At 0.124 0.388 0.686
At 0.901 0.381 0.174
At 0.397 0.262 0.257
At 0.605 0.266 0.763
At 0.092 0.181 0.872
At 0.893 0.180 0.366
At 0.397 0.885 0.666
At 0.431 0.466 0.058
At 0.565 0.666 0.363
At 0.413 0.683 0.877
At 0.551 0.454 0.549
At 0.609 0.870 0.166
At 0.106 0.770 0.259
At 0.910 0.770 0.769
Energy 25.56 meV per atom.

O6: a 7.687, b 11.288, c 14.831, α 112.0, β 90.1, γ 89.9
Al 0.088 0.153 0.523
Mg 0.908 0.146 0.018
Mg 0.261 0.808 0.465
Mg 0.745 0.816 0.947
Al 0.097 0.360 0.321
Al 0.908 0.351 0.822
Mg 0.571 0.682 0.698
Al 0.436 0.687 0.206
At 0.405 0.072 0.466
At 0.570 0.063 0.968
At 0.916 0.973 0.557
At 0.061 0.951 0.061
At 0.063 0.576 0.477
At 0.940 0.572 0.968
At 0.103 0.382 0.674
At 0.886 0.386 0.185
At 0.393 0.263 0.256
At 0.602 0.265 0.763
At 0.109 0.183 0.866
At 0.909 0.184 0.374
At 0.396 0.883 0.660
At 0.436 0.469 0.063
At 0.578 0.673 0.368
At 0.430 0.674 0.872
At 0.560 0.453 0.546
At 0.599 0.873 0.171
At 0.108 0.764 0.268
At 0.914 0.773 0.760
Energy 25.76 meV per atom.

O7: a 7.669, b 11.260, c 14.844, α 111.6, β 90.7, γ 89.6
Mg 0.102 0.161 0.525
Mg 0.907 0.156 0.014
Mg 0.260 0.824 0.461
Al 0.753 0.811 0.964
Al 0.085 0.354 0.317
Mg 0.896 0.352 0.812
Al 0.575 0.683 0.703
Al 0.426 0.683 0.203
At 0.434 0.060 0.466
At 0.575 0.038 0.969
At 0.938 0.957 0.557
At 0.054 0.953 0.060
At 0.073 0.576 0.468
At 0.924 0.594 0.977
At 0.105 0.402 0.675
At 0.887 0.392 0.177
At 0.390 0.262 0.258
At 0.575 0.250 0.770
At 0.114 0.183 0.872
At 0.895 0.185 0.366
At 0.399 0.867 0.669
At 0.424 0.470 0.055
At 0.574 0.669 0.363
At 0.448 0.664 0.867
At 0.587 0.468 0.560
At 0.591 0.870 0.162
At 0.105 0.771 0.262
At 0.895 0.777 0.774
Energy 31.04 meV per atom.

O8: a 7.671, b 11.294, c 14.780, α 112.2, β 90.5, γ 89.0
Al 0.094 0.155 0.526
Al 0.916 0.148 0.020
Mg 0.257 0.801 0.450
Mg 0.745 0.808 0.968
Al 0.099 0.355 0.323
Mg 0.859 0.361 0.828
Al 0.568 0.684 0.701
Mg 0.436 0.683 0.197
At 0.407 0.065 0.462
At 0.596 0.068 0.967
At 0.933 0.973 0.562
At 0.084 0.972 0.064
At 0.063 0.573 0.474
At 0.957 0.593 0.974
At 0.091 0.380 0.673
At 0.887 0.378 0.179
At 0.406 0.272 0.262
At 0.565 0.241 0.749
At 0.098 0.187 0.882
At 0.913 0.177 0.370
At 0.388 0.868 0.666
At 0.466 0.454 0.045
At 0.587 0.683 0.374
At 0.430 0.669 0.863
At 0.571 0.465 0.557
At 0.595 0.889 0.164
At 0.088 0.761 0.265
At 0.892 0.770 0.760
Energy 31.55 meV per atom.

O9: a 7.704, b 11.279, c 14.811, α 112.0, β 89.8, γ 89.9
Al 0.092 0.157 0.526
Al 0.919 0.143 0.018
Mg 0.263 0.814 0.464
Mg 0.748 0.790 0.948
Al 0.103 0.354 0.321
Mg 0.875 0.357 0.824
Mg 0.569 0.679 0.696
Al 0.436 0.689 0.204
At 0.406 0.071 0.466
At 0.598 0.064 0.971
At 0.917 0.975 0.558
At 0.076 0.968 0.066
At 0.062 0.574 0.470
At 0.942 0.587 0.981
At 0.098 0.384 0.671
At 0.895 0.374 0.176
At 0.403 0.266 0.255
At 0.562 0.255 0.765
At 0.105 0.182 0.880
At 0.917 0.177 0.370
At 0.388 0.878 0.660
At 0.439 0.472 0.058
At 0.581 0.673 0.364
At 0.418 0.681 0.872
At 0.568 0.452 0.542
At 0.593 0.879 0.169
At 0.108 0.764 0.266
At 0.911 0.770 0.763
Energy 33.32 meV per atom.

O10: a 7.650, b 11.269, c 14.823, α 111.9, β 89.4, γ 90.9
Mg 0.092 0.154 0.519
Mg 0.910 0.160 0.021
Mg 0.258 0.828 0.469
Al 0.746 0.818 0.952
Al 0.084 0.355 0.321
Al 0.913 0.360 0.820
Mg 0.569 0.680 0.695
Al 0.430 0.681 0.205
At 0.428 0.063 0.464
At 0.575 0.050 0.970
At 0.921 0.955 0.554
At 0.049 0.951 0.058
At 0.066 0.574 0.472
At 0.934 0.581 0.973
At 0.113 0.397 0.682
At 0.889 0.395 0.182
At 0.382 0.256 0.252
At 0.607 0.263 0.767
At 0.107 0.189 0.866
At 0.890 0.180 0.364
At 0.389 0.879 0.667
At 0.432 0.464 0.059
At 0.568 0.668 0.366
At 0.449 0.673 0.879
At 0.564 0.449 0.549
At 0.608 0.865 0.164
At 0.108 0.767 0.262
At 0.909 0.779 0.775
Energy 34.12 meV per atom.

O11: a 7.680, b 11.269, c 14.811, α 111.6, β 89.1, γ 90.9
Mg 0.085 0.147 0.513
Mg 0.908 0.166 0.027
Mg 0.244 0.817 0.464
Al 0.745 0.819 0.960
Mg 0.098 0.354 0.319
Al 0.914 0.356 0.817
Al 0.571 0.685 0.701
Al 0.422 0.680 0.203
At 0.425 0.058 0.474
At 0.581 0.044 0.966
At 0.928 0.957 0.566
At 0.055 0.948 0.051
At 0.073 0.588 0.480
At 0.925 0.580 0.970
At 0.109 0.394 0.678
At 0.893 0.401 0.175
At 0.408 0.244 0.252
At 0.605 0.266 0.766
At 0.104 0.186 0.865
At 0.876 0.181 0.371
At 0.410 0.875 0.674
At 0.415 0.468 0.054
At 0.570 0.671 0.361
At 0.445 0.667 0.869
At 0.576 0.469 0.558
At 0.604 0.863 0.158
At 0.106 0.777 0.261
At 0.896 0.769 0.771
Energy 36.90 meV per atom.

O12: a 7.644, b 11.289, c 14.835, α 111.7, β 89.5, γ 90.9
Mg 0.093 0.161 0.521
Al 0.911 0.154 0.020
Al 0.243 0.813 0.462
Mg 0.746 0.807 0.962
Mg 0.107 0.349 0.317
Mg 0.889 0.361 0.819
Al 0.576 0.684 0.701
Al 0.424 0.682 0.200
At 0.419 0.036 0.464
At 0.589 0.065 0.972
At 0.945 0.952 0.560
At 0.068 0.975 0.066
At 0.072 0.593 0.474
At 0.934 0.594 0.980
At 0.110 0.395 0.675
At 0.902 0.383 0.164
At 0.432 0.257 0.268
At 0.573 0.252 0.760
At 0.098 0.177 0.874
At 0.888 0.178 0.370
At 0.414 0.869 0.658
At 0.421 0.469 0.054
At 0.553 0.666 0.364
At 0.421 0.675 0.862
At 0.584 0.471 0.554
At 0.580 0.875 0.167
At 0.098 0.766 0.270
At 0.898 0.775 0.766
Energy 37.10 meV per atom.

O13: a 7.671, b 11.215, c 14.882, α 111.8, β 90.2, γ 90.1
Mg 0.087 0.165 0.523
Mg 0.909 0.152 0.019
Al 0.263 0.829 0.469
Mg 0.746 0.819 0.948
Al 0.089 0.357 0.318
Al 0.917 0.355 0.822
Mg 0.574 0.667 0.698
Al 0.431 0.687 0.206
At 0.421 0.056 0.467
At 0.570 0.066 0.970
At 0.938 0.949 0.549
At 0.061 0.953 0.061
At 0.066 0.579 0.471
At 0.927 0.574 0.973
At 0.114 0.398 0.685
At 0.890 0.396 0.181
At 0.388 0.260 0.256
At 0.616 0.257 0.759
At 0.115 0.185 0.868
At 0.897 0.182 0.363
At 0.392 0.870 0.654
At 0.422 0.468 0.064
At 0.551 0.669 0.373
At 0.427 0.677 0.874
At 0.558 0.443 0.543
At 0.606 0.870 0.173
At 0.108 0.773 0.276
At 0.908 0.776 0.761
Energy 37.33 meV per atom.

O14: a 7.695, b 11.292, c 14.804, α 111.7, β 90.4, γ 88.8
Al 0.088 0.156 0.520
Mg 0.903 0.154 0.019
Al 0.250 0.803 0.463
Mg 0.752 0.820 0.964
Mg 0.114 0.357 0.314
Mg 0.894 0.350 0.823
Al 0.578 0.684 0.701
Al 0.425 0.682 0.200
At 0.402 0.046 0.465
At 0.570 0.055 0.969
At 0.943 0.967 0.562
At 0.062 0.960 0.069
At 0.074 0.599 0.480
At 0.929 0.590 0.972
At 0.109 0.380 0.664
At 0.890 0.395 0.176
At 0.436 0.256 0.274
At 0.585 0.250 0.749
At 0.113 0.177 0.871
At 0.903 0.179 0.375
At 0.412 0.874 0.656
At 0.415 0.467 0.057
At 0.557 0.669 0.368
At 0.423 0.672 0.858
At 0.584 0.473 0.551
At 0.583 0.871 0.171
At 0.102 0.770 0.275
At 0.895 0.774 0.760
Energy 45.90 meV per atom.

O15: a 7.682, b 11.276, c 14.692, α 112.2, β 90.0, γ 90.2
Al 0.093 0.149 0.525
Al 0.906 0.149 0.022
Mg 0.274 0.800 0.454
Mg 0.729 0.801 0.954
Al 0.102 0.357 0.324
Al 0.896 0.357 0.823
Mg 0.559 0.684 0.698
Mg 0.441 0.683 0.197
At 0.408 0.070 0.464
At 0.590 0.069 0.964
At 0.912 0.977 0.562
At 0.087 0.976 0.059
At 0.061 0.574 0.476
At 0.936 0.575 0.975
At 0.115 0.380 0.680
At 0.885 0.378 0.179
At 0.402 0.268 0.259
At 0.596 0.268 0.758
At 0.086 0.180 0.872
At 0.913 0.180 0.374
At 0.380 0.883 0.661
At 0.439 0.448 0.050
At 0.596 0.680 0.372
At 0.406 0.679 0.873
At 0.558 0.450 0.550
At 0.620 0.883 0.162
At 0.097 0.766 0.269
At 0.903 0.768 0.768
Energy 49.34 meV per atom.

O17: a 7.619, b 11.214, c 14.779, α 111.8, β 90.0, γ 89.6
Al 0.084 0.152 0.522
Al 0.917 0.157 0.022
Mg 0.249 0.799 0.449
Al 0.750 0.809 0.967
Mg 0.110 0.358 0.325
Mg 0.872 0.358 0.821
Al 0.573 0.687 0.701
Mg 0.425 0.673 0.197
At 0.404 0.064 0.466
At 0.601 0.055 0.963
At 0.931 0.972 0.570
At 0.072 0.967 0.061
At 0.063 0.592 0.483
At 0.946 0.598 0.976
At 0.097 0.382 0.670
At 0.890 0.382 0.169
At 0.424 0.253 0.258
At 0.563 0.251 0.754
At 0.096 0.176 0.873
At 0.892 0.178 0.379
At 0.410 0.877 0.671
At 0.430 0.453 0.038
At 0.584 0.681 0.371
At 0.445 0.672 0.869
At 0.575 0.468 0.559
At 0.601 0.877 0.153
At 0.085 0.774 0.264
At 0.901 0.768 0.773
Energy 54.47 meV per atom.

O18: a 7.603, b 11.229, c 14.879, α 111.8, β 89.9, γ 91.3
Mg 0.091 0.160 0.515
Mg 0.909 0.171 0.029
Al 0.248 0.820 0.473
Al 0.758 0.820 0.942
Mg 0.102 0.358 0.316
Al 0.918 0.360 0.820
Mg 0.568 0.670 0.692
Al 0.422 0.686 0.209
At 0.423 0.047 0.468
At 0.580 0.045 0.961
At 0.937 0.957 0.559
At 0.046 0.953 0.058
At 0.064 0.598 0.479
At 0.933 0.584 0.971
At 0.120 0.397 0.683
At 0.880 0.405 0.179
At 0.397 0.229 0.242
At 0.609 0.263 0.764
At 0.107 0.188 0.868
At 0.885 0.180 0.367
At 0.403 0.878 0.661
At 0.410 0.468 0.065
At 0.546 0.666 0.373
At 0.454 0.673 0.878
At 0.558 0.443 0.542
At 0.607 0.863 0.170
At 0.101 0.777 0.277
At 0.916 0.773 0.766
Energy 58.96 meV per atom.

O19: a 7.699, b 11.274, c 14.759, α 111.9, β 89.8, γ 89.2
Al 0.092 0.156 0.525
Al 0.917 0.148 0.021
Mg 0.268 0.808 0.455
Al 0.727 0.791 0.956
Al 0.100 0.355 0.322
Mg 0.861 0.359 0.822
Mg 0.566 0.681 0.693
Mg 0.441 0.679 0.198
At 0.407 0.069 0.465
At 0.600 0.060 0.968
At 0.918 0.978 0.559
At 0.088 0.976 0.067
At 0.069 0.575 0.472
At 0.938 0.597 0.977
At 0.095 0.383 0.671
At 0.885 0.377 0.179
At 0.406 0.271 0.260
At 0.561 0.244 0.756
At 0.094 0.191 0.882
At 0.917 0.177 0.369
At 0.367 0.874 0.663
At 0.456 0.450 0.047
At 0.595 0.685 0.373
At 0.429 0.675 0.875
At 0.579 0.448 0.550
At 0.616 0.881 0.153
At 0.100 0.769 0.267
At 0.900 0.775 0.783
Energy 64.63 meV per atom.

## Every temperature

Canonical Monte Carlo (mchammer), cooling 16 boxes of 6×6×6 cells with 1728 shared sites, for about 118 kept sweeps at each temperature. Energies are from the lowest ordering in DFT, and ± is the standard error over the boxes. Vibrations are left out. The random limit has 53.27 meV per atom (± 0.92 over refits, in its height over the lowest ordering's fitted energy), and an entropy of 0.1980 k per atom, from which the rest is integrated. Its error grows on cooling, and can take it below zero
| T (K) | Energy (meV/atom) | Heat capacity (k per shared site) | Entropy (k/atom) | Free energy (meV/atom) |
| --- | --- | --- | --- | --- |
| 40000 | 50.40 ± 0.06 | 0.003 ± 0.000 | 0.1976 | −630.80 |
| 16000 | 46.14 ± 0.06 | 0.017 ± 0.001 | 0.1955 | −223.36 |
| 9000 | 40.40 ± 0.03 | 0.053 ± 0.003 | 0.1897 | −106.71 |
| 6000 | 33.82 ± 0.05 | 0.108 ± 0.005 | 0.1791 | −58.77 |
| 4000 | 25.46 ± 0.05 | 0.233 ± 0.012 | 0.1589 | −29.30 |
| 3000 | 19.24 ± 0.04 | 0.276 ± 0.012 | 0.1378 | −16.39 |
| 2400 | 14.79 ± 0.04 | 0.278 ± 0.015 | 0.1184 | −9.71 |
| 2000 | 11.48 ± 0.03 | 0.368 ± 0.020 | 0.1008 | −5.90 |
| 1880 | 10.40 ± 0.02 | 0.365 ± 0.013 | 0.0944 | −4.89 |
| 1808 | 9.75 ± 0.02 | 0.349 ± 0.010 | 0.0903 | −4.32 |
| 1736 | 9.05 ± 0.03 | 0.390 ± 0.014 | 0.0857 | −3.77 |
| 1700 | 8.75 ± 0.02 | 0.382 ± 0.010 | 0.0837 | −3.51 |
| 1663 | 8.40 ± 0.02 | 0.382 ± 0.010 | 0.0812 | −3.24 |
| 1591 | 7.65 ± 0.02 | 0.386 ± 0.014 | 0.0759 | −2.76 |
| 1519 | 6.95 ± 0.02 | 0.410 ± 0.012 | 0.0706 | −2.30 |
| 1450 | 6.24 ± 0.01 | 0.387 ± 0.009 | 0.0652 | −1.90 |
| 1374 | 5.46 ± 0.02 | 0.407 ± 0.019 | 0.0587 | −1.49 |
| 1302 | 4.75 ± 0.02 | 0.413 ± 0.017 | 0.0525 | −1.15 |
| 1229 | 4.02 ± 0.02 | 0.388 ± 0.022 | 0.0459 | −0.84 |
| 1200 | 3.70 ± 0.02 | 0.353 ± 0.019 | 0.0428 | −0.72 |
| 1157 | 3.31 ± 0.02 | 0.325 ± 0.017 | 0.0390 | −0.57 |
| 1050 | 2.41 ± 0.04 | 0.247 ± 0.022 | 0.0295 | −0.26 |
| 900 | 1.44 ± 0.03 | 0.141 ± 0.014 | 0.0178 | 0.06 |
| 780 | 0.85 ± 0.03 | 0.079 ± 0.013 | 0.0097 | 0.20 |
| 680 | 0.60 ± 0.03 | 0.036 ± 0.010 | 0.0056 | 0.27 |
| 600 | 0.52 ± 0.02 | 0.015 ± 0.003 | 0.0041 | 0.30 |
| 520 | 0.44 ± 0.02 | 0.013 ± 0.004 | 0.0025 | 0.33 |
| 450 | 0.37 ± 0.01 | 0.013 ± 0.004 | 0.0009 | 0.34 |
| 390 | 0.34 ± 0.01 | 0.003 ± 0.002 | −0.0001 | 0.34 |
| 340 | 0.32 ± 0.01 | 0.003 ± 0.002 | −0.0005 | 0.34 |
| 300 | 0.31 ± 0.01 | 0.006 ± 0.004 | −0.0011 | 0.33 |
| 260 | 0.30 ± 0.01 | 0.000 ± 0.000 | −0.0012 | 0.33 |
| 225 | 0.30 ± 0.01 | 0.001 ± 0.001 | −0.0012 | 0.33 |
| 195 | 0.30 ± 0.00 | 0.007 ± 0.007 | −0.0016 | 0.32 |
| 170 | 0.29 ± 0.00 | 0.000 ± 0.000 | −0.0017 | 0.32 |
| 145 | 0.29 ± 0.00 | 0.000 ± 0.000 | −0.0017 | 0.32 |
| 125 | 0.29 ± 0.00 | 0.000 ± 0.000 | −0.0017 | 0.31 |
| 105 | 0.29 ± 0.00 | 0.000 ± 0.000 | −0.0017 | 0.31 |
| 90 | 0.29 ± 0.00 | 0.001 ± 0.001 | −0.0023 | 0.31 |
| 75 | 0.29 ± 0.00 | 0.000 ± 0.000 | −0.0023 | 0.30 |
| 62 | 0.29 ± 0.00 | 0.000 ± 0.000 | −0.0023 | 0.30 |
| 50 | 0.29 ± 0.00 | 0.000 ± 0.000 | −0.0023 | 0.30 |
| 40 | 0.29 ± 0.00 | 0.000 ± 0.000 | −0.0023 | 0.30 |

Order of Mg/Al in those boxes. α is the Warren–Cowley parameter of a shell, with its number of neighbours: negative where unlike neighbours are commoner than by chance. The strongest wave's share of the occupations' variance, and the correlation beyond a quarter of the box along each axis (a root mean square), are near 0 without long-range order. Both leave out the order that comes from each element's preference for kinds of site, which the next table has, so they are also 0 in a crystal that is fully ordered in that way
| T (K) | α at 3.85 Å (0.5) | α at 3.86 Å (0.5) | α at 4.39 Å (0.5) | α at 4.48 Å (0.5) | α at 4.96 Å (0.5) | Strongest wave | Far along a | Far along b | Far along c |
| --- | --- | --- | --- | --- | --- | --- | --- | --- | --- |
| 40000 | −0.030 | −0.017 | −0.019 | −0.017 | −0.015 | 0.020 | 0.02 | 0.03 | 0.03 |
| 16000 | −0.085 | −0.051 | −0.036 | −0.029 | −0.040 | 0.019 | 0.03 | 0.03 | 0.02 |
| 9000 | −0.172 | −0.063 | −0.059 | −0.063 | −0.077 | 0.019 | 0.03 | 0.02 | 0.02 |
| 6000 | −0.305 | −0.066 | −0.093 | −0.093 | −0.135 | 0.018 | 0.02 | 0.02 | 0.02 |
| 4000 | −0.496 | 0.005 | −0.150 | −0.150 | −0.224 | 0.016 | 0.02 | 0.02 | 0.02 |
| 3000 | −0.665 | 0.118 | −0.213 | −0.212 | −0.307 | 0.014 | 0.02 | 0.02 | 0.02 |
| 2400 | −0.783 | 0.259 | −0.287 | −0.295 | −0.399 | 0.013 | 0.02 | 0.02 | 0.02 |
| 2000 | −0.862 | 0.396 | −0.375 | −0.384 | −0.495 | 0.011 | 0.01 | 0.02 | 0.02 |
| 1880 | −0.886 | 0.451 | −0.416 | −0.420 | −0.536 | 0.010 | 0.01 | 0.01 | 0.01 |
| 1808 | −0.899 | 0.482 | −0.437 | −0.444 | −0.558 | 0.010 | 0.01 | 0.01 | 0.01 |
| 1736 | −0.912 | 0.521 | −0.470 | −0.471 | −0.588 | 0.010 | 0.01 | 0.01 | 0.01 |
| 1700 | −0.918 | 0.537 | −0.479 | −0.486 | −0.600 | 0.009 | 0.01 | 0.01 | 0.01 |
| 1663 | −0.924 | 0.556 | −0.495 | −0.501 | −0.614 | 0.009 | 0.01 | 0.01 | 0.01 |
| 1591 | −0.935 | 0.598 | −0.531 | −0.536 | −0.649 | 0.008 | 0.01 | 0.01 | 0.01 |
| 1519 | −0.946 | 0.637 | −0.565 | −0.570 | −0.680 | 0.008 | 0.01 | 0.01 | 0.01 |
| 1450 | −0.956 | 0.676 | −0.600 | −0.606 | −0.711 | 0.007 | 0.01 | 0.01 | 0.01 |
| 1374 | −0.964 | 0.721 | −0.643 | −0.649 | −0.750 | 0.006 | 0.01 | 0.01 | 0.01 |
| 1302 | −0.972 | 0.760 | −0.686 | −0.691 | −0.784 | 0.005 | 0.01 | 0.01 | 0.01 |
| 1229 | −0.979 | 0.801 | −0.731 | −0.735 | −0.819 | 0.005 | 0.01 | 0.01 | 0.01 |
| 1200 | −0.982 | 0.820 | −0.752 | −0.755 | −0.835 | 0.004 | 0.01 | 0.01 | 0.01 |
| 1157 | −0.985 | 0.842 | −0.778 | −0.780 | −0.854 | 0.004 | 0.01 | 0.01 | 0.01 |
| 1050 | −0.991 | 0.891 | −0.838 | −0.840 | −0.899 | 0.003 | 0.00 | 0.00 | 0.00 |
| 900 | −0.996 | 0.942 | −0.909 | −0.911 | −0.946 | 0.001 | 0.00 | 0.00 | 0.00 |
| 780 | −0.999 | 0.972 | −0.953 | −0.955 | −0.974 | 0.001 | 0.00 | 0.00 | 0.00 |
| 680 | −0.999 | 0.985 | −0.974 | −0.975 | −0.985 | 0.000 | 0.00 | 0.00 | 0.00 |
| 600 | −1.000 | 0.989 | −0.982 | −0.980 | −0.989 | 0.000 | 0.00 | 0.00 | 0.00 |
| 520 | −1.000 | 0.993 | −0.988 | −0.987 | −0.993 | 0.000 | 0.00 | 0.00 | 0.00 |
| 450 | −1.000 | 0.996 | −0.993 | −0.993 | −0.996 | 0.000 | 0.00 | 0.00 | 0.00 |
| 390 | −1.000 | 0.998 | −0.995 | −0.997 | −0.998 | 0.000 | 0.00 | 0.00 | 0.00 |
| 340 | −1.000 | 0.998 | −0.997 | −0.998 | −0.998 | 0.000 | 0.00 | 0.00 | 0.00 |
| 300 | −1.000 | 0.999 | −0.999 | −0.999 | −0.999 | 0.000 | 0.00 | 0.00 | 0.00 |
| 260 | −1.000 | 0.999 | −1.000 | −0.999 | −0.999 | 0.000 | 0.00 | 0.00 | 0.00 |
| 225 | −1.000 | 0.999 | −0.999 | −0.999 | −0.999 | 0.000 | 0.00 | 0.00 | 0.00 |
| 195 | −1.000 | 1.000 | −1.000 | −1.000 | −1.000 | 0.000 | 0.00 | 0.00 | 0.00 |
| 170 | −1.000 | 1.000 | −0.999 | −1.000 | −1.000 | 0.000 | 0.00 | 0.00 | 0.00 |
| 145 | −1.000 | 1.000 | −1.000 | −1.000 | −1.000 | 0.000 | 0.00 | 0.00 | 0.00 |
| 125 | −1.000 | 1.000 | −0.999 | −1.000 | −1.000 | 0.000 | 0.00 | 0.00 | 0.00 |
| 105 | −1.000 | 1.000 | −0.999 | −1.000 | −1.000 | 0.000 | 0.00 | 0.00 | 0.00 |
| 90 | −1.000 | 1.000 | −1.000 | −1.000 | −1.000 | 0.000 | 0.00 | 0.00 | 0.00 |
| 75 | −1.000 | 1.000 | −1.000 | −1.000 | −1.000 | 0.000 | 0.00 | 0.00 | 0.00 |
| 62 | −1.000 | 1.000 | −1.000 | −1.000 | −1.000 | 0.000 | 0.00 | 0.00 | 0.00 |
| 50 | −1.000 | 1.000 | −1.000 | −1.000 | −1.000 | 0.000 | 0.00 | 0.00 | 0.00 |
| 40 | −1.000 | 1.000 | −1.000 | −1.000 | −1.000 | 0.000 | 0.00 | 0.00 | 0.00 |

The three sizes side by side, as 4×4×2 / 4×6×4 / 6×6×6 cells, with about 2667 / 428 / 118 kept sweeps at each temperature. A larger box whose energy stays above a smaller one's may have fallen out of equilibrium, and its entropy is then too high
| T (K) | Energy (meV/atom) | Heat capacity (k per shared site) | Strongest wave of Mg/Al |
| --- | --- | --- | --- |
| 40000 | 50.36 / 50.40 / 50.40 | 0.00 / 0.00 / 0.00 | 0.10 / 0.04 / 0.02 |
| 16000 | 46.06 / 46.14 / 46.14 | 0.02 / 0.02 / 0.02 | 0.10 / 0.04 / 0.02 |
| 9000 | 40.21 / 40.40 / 40.40 | 0.06 / 0.06 / 0.05 | 0.10 / 0.04 / 0.02 |
| 6000 | 33.70 / 33.87 / 33.82 | 0.13 / 0.12 / 0.11 | 0.09 / 0.04 / 0.02 |
| 4000 | 25.43 / 25.51 / 25.46 | 0.22 / 0.22 / 0.23 | 0.08 / 0.03 / 0.02 |
| 3000 | 19.15 / 19.31 / 19.24 | 0.28 / 0.28 / 0.28 | 0.07 / 0.03 / 0.01 |
| 2400 | 14.70 / 14.83 / 14.79 | 0.32 / 0.29 / 0.28 | 0.06 / 0.03 / 0.01 |
| 2000 | 11.39 / 11.48 / 11.48 | 0.37 / 0.37 / 0.37 | 0.06 / 0.02 / 0.01 |
| 1880 | 10.35 / 10.37 / 10.40 | 0.36 / 0.35 / 0.36 | 0.05 / 0.02 / 0.01 |
| 1808 | 9.60 / 9.73 / 9.75 | 0.38 / 0.38 / 0.35 | 0.05 / 0.02 / 0.01 |
| 1736 | 8.96 / 9.01 / 9.05 | 0.39 / 0.39 / 0.39 | 0.05 / 0.02 / 0.01 |
| 1700 | 8.64 / 8.73 / 8.75 | 0.39 / 0.39 / 0.38 | 0.04 / 0.02 / 0.01 |
| 1663 | 8.24 / 8.33 / 8.40 | 0.40 / 0.40 / 0.38 | 0.04 / 0.02 / 0.01 |
| 1591 | 7.54 / 7.63 / 7.65 | 0.41 / 0.41 / 0.39 | 0.04 / 0.02 / 0.01 |
| 1519 | 6.83 / 6.88 / 6.95 | 0.41 / 0.43 / 0.41 | 0.04 / 0.02 / 0.01 |
| 1450 | 6.16 / 6.21 / 6.24 | 0.42 / 0.42 / 0.39 | 0.03 / 0.01 / 0.01 |
| 1374 | 5.32 / 5.39 / 5.46 | 0.43 / 0.40 / 0.41 | 0.03 / 0.01 / 0.01 |
| 1302 | 4.62 / 4.69 / 4.75 | 0.42 / 0.42 / 0.41 | 0.03 / 0.01 / 0.01 |
| 1229 | 3.87 / 3.98 / 4.02 | 0.41 / 0.40 / 0.39 | 0.02 / 0.01 / 0.00 |
| 1200 | 3.62 / 3.71 / 3.70 | 0.38 / 0.38 / 0.35 | 0.02 / 0.01 / 0.00 |
| 1157 | 3.15 / 3.30 / 3.31 | 0.37 / 0.36 / 0.33 | 0.02 / 0.01 / 0.00 |
| 1050 | 2.31 / 2.41 / 2.41 | 0.34 / 0.30 / 0.25 | 0.01 / 0.01 / 0.00 |
| 900 | 1.31 / 1.31 / 1.44 | 0.25 / 0.19 / 0.14 | 0.00 / 0.00 / 0.00 |
| 780 | 0.65 / 0.79 / 0.85 | 0.14 / 0.13 / 0.08 | 0.00 / 0.00 / 0.00 |
| 680 | 0.42 / 0.45 / 0.60 | 0.07 / 0.05 / 0.04 | 0.00 / 0.00 / 0.00 |
| 600 | 0.33 / 0.37 / 0.52 | 0.03 / 0.01 / 0.01 | 0.00 / 0.00 / 0.00 |
| 520 | 0.29 / 0.29 / 0.44 | 0.00 / 0.00 / 0.01 | 0.00 / 0.00 / 0.00 |
| 450 | 0.29 / 0.29 / 0.37 | 0.00 / 0.00 / 0.01 | 0.00 / 0.00 / 0.00 |
| 390 | 0.29 / 0.29 / 0.34 | 0.00 / 0.00 / 0.00 | 0.00 / 0.00 / 0.00 |
| 340 | 0.29 / 0.29 / 0.32 | 0.00 / 0.00 / 0.00 | 0.00 / 0.00 / 0.00 |
| 300 | 0.29 / 0.29 / 0.31 | 0.00 / 0.00 / 0.01 | 0.00 / 0.00 / 0.00 |
| 260 | 0.29 / 0.29 / 0.30 | 0.00 / 0.00 / 0.00 | 0.00 / 0.00 / 0.00 |
| 225 | 0.29 / 0.29 / 0.30 | 0.00 / 0.00 / 0.00 | 0.00 / 0.00 / 0.00 |
| 195 | 0.29 / 0.29 / 0.30 | 0.00 / 0.00 / 0.01 | 0.00 / 0.00 / 0.00 |
| 170 | 0.29 / 0.29 / 0.29 | 0.00 / 0.00 / 0.00 | 0.00 / 0.00 / 0.00 |
| 145 | 0.29 / 0.29 / 0.29 | 0.00 / 0.00 / 0.00 | 0.00 / 0.00 / 0.00 |
| 125 | 0.29 / 0.29 / 0.29 | 0.00 / 0.00 / 0.00 | 0.00 / 0.00 / 0.00 |
| 105 | 0.29 / 0.29 / 0.29 | 0.00 / 0.00 / 0.00 | 0.00 / 0.00 / 0.00 |
| 90 | 0.29 / 0.29 / 0.29 | 0.00 / 0.00 / 0.00 | 0.00 / 0.00 / 0.00 |
| 75 | 0.29 / 0.29 / 0.29 | 0.00 / 0.00 / 0.00 | 0.00 / 0.00 / 0.00 |
| 62 | 0.29 / 0.29 / 0.29 | 0.00 / 0.00 / 0.00 | 0.00 / 0.00 / 0.00 |
| 50 | 0.29 / 0.29 / 0.29 | 0.00 / 0.00 / 0.00 | 0.00 / 0.00 / 0.00 |
| 40 | 0.29 / 0.29 / 0.29 | 0.00 / 0.00 / 0.00 | 0.00 / 0.00 / 0.00 |
